# A search for the first reaction for F1-1: Co3Mo5F26

Its self-consistent runs, the preliminary ones and those for corrections included. Energies and band edges depend on the cutoff and k-points, and different programs and functionals share no zero
| Program | Functional | Cutoff (eV) | Cell | Å³/atom | k-points | Energy (eV) | Pressure (GPa) | Largest force (eV/Å) |
| --- | --- | --- | --- | --- | --- | --- | --- | --- |
| VASP | r2scan+rvv10 (spin) | 500 | Mo4F20 | 14.004 | 9 | −227.43891 |  | 0.3297 |
| VASP | r2scan+rvv10 (spin) | 600 | Mo4F20 | 13.338 | 9 | −227.47982 | −0.033 | 0.0241 |
| VASP | r2scan+rvv10 (spin) | 600 | Mo4F20 | 13.338 | 34 | −227.47934 | −0.067 | 0.0242 |
| VASP | r2scan+rvv10 | 500 | Mo4F20 | 13.338 | 14 | −226.17374 |  | 0.6537 |
| VASP | r2scan+rvv10 (spin) | 500 | Mo4F20 | 13.338 | 14 | −227.50679 |  | 0.0232 |
| VASP | r2scan+rvv10 (spin) | 500 | Mo4F20 | 13.338 | 14 | −227.61732 |  | 0.2264 |
| VASP | r2scan+rvv10 (spin) | 500 | Mo4F20 | 13.338 | 19 | −227.55127 |  | 0.1337 |
| VASP | r2scan+rvv10 (spin) | 600 | Mo4F20 | 13.338 | 24 | −227.58987 | −0.290 | 0.2327 |
| VASP | r2scan+rvv10 (spin) | 500 | Mo2F6 | 13.770 | 10 | −90.77769 |  | 0.5254 |
| VASP | r2scan+rvv10 (spin) | 600 | Mo2F6 | 13.277 | 6 | −90.96695 | −0.129 | 0.0113 |
| VASP | r2scan+rvv10 | 500 | Mo2F6 | 13.277 | 10 | −87.53663 |  | 0.4971 |
| VASP | r2scan+rvv10 (spin) | 500 | Mo2F6 | 13.277 | 10 | −90.98574 |  | 0.0025 |
| VASP | r2scan+rvv10 (spin) | 500 | Mo2F6 | 13.277 | 10 | −91.04104 |  | 0.0966 |
| VASP | r2scan+rvv10 (spin) | 500 | Mo4F12 | 13.277 | 16 | −182.00778 |  | 0.1097 |
| VASP | r2scan+rvv10 (spin) | 500 | Mo2F6 | 13.277 | 13 | −90.98682 |  | 0.0016 |
| VASP | r2scan+rvv10 (spin) | 500 | Mo4F12 | 13.277 | 16 | −182.04532 |  | 0.0914 |
| VASP | r2scan+rvv10 (spin) | 600 | Mo2F6 | 13.277 | 28 | −91.02405 | −0.836 | 0.1030 |
| VASP | r2scan+rvv10 (spin) | 500 | Co1Mo1F6 | 12.900 | 14 | −77.17605 |  | 0.1025 |
| VASP | r2scan+rvv10 (spin) | 600 | Co1Mo1F6 | 12.525 | 18 | −77.68473 | 0.217 | 0.0330 |
| VASP | r2scan+rvv10 (spin) | 600 | Co1Mo1F6 | 12.525 | 40 | −77.23046 | −0.192 | 0.0865 |
| VASP | r2scan+rvv10 | 500 | Co1Mo1F6 | 12.525 | 30 | −75.30320 |  | 0.3830 |
| VASP | r2scan+rvv10 (spin) | 500 | Co1Mo1F6 | 12.525 | 30 | −77.20940 |  | 0.0932 |
| VASP | r2scan+rvv10 (spin) | 500 | Co1Mo1F6 | 12.525 | 30 | −76.87862 |  | 0.2607 |
| VASP | r2scan+rvv10 (spin) | 500 | Co1Mo1F6 | 12.525 | 30 | −77.78345 |  | 0.0364 |
| VASP | r2scan+rvv10 (spin) | 500 | Co2Mo2F12 | 12.525 | 52 | −155.40467 |  | 0.1014 |
| VASP | r2scan+rvv10 (spin) | 500 | Co1Mo1F6 | 12.525 | 36 | −77.20662 |  | 0.0873 |
| VASP | r2scan+rvv10 (spin) | 500 | Co2Mo2F12 | 12.525 | 15 | −154.58247 |  | 0.4532 |
| VASP | r2scan+rvv10 (spin) | 500 | Co2Mo2F12 | 12.525 | 52 | −154.83948 |  | 0.4315 |
| VASP | r2scan+rvv10 (spin) | 500 | Co2Mo2F12 | 12.525 | 52 | −155.46025 |  | 0.1974 |
| VASP | r2scan+rvv10 (spin) | 600 | Co1Mo1F6 | 12.425 | 14 | −77.80606 | −0.088 | 0.0006 |
| VASP | r2scan+rvv10 (spin) | 600 | Co1Mo1F6 | 12.425 | 40 | −77.45548 | −1.536 | 0.1847 |
| VASP | r2scan+rvv10 (spin) | 600 | Co1Mo1F6 | 12.425 | 78 | −77.80630 | −0.081 | 0.0006 |
| VASP | r2scan+rvv10 (spin) | 500 | Si10O16 | 19.037 | 7 | −242.55733 |  | 0.3786 |
| VASP | r2scan+rvv10 | 600 | Si10O16 | 17.386 | 6 | −242.94492 | 0.228 | 0.4389 |
| VASP | r2scan+rvv10 | 600 | Si10O16 | 17.163 | 7 | −242.96256 | −0.010 | 0.0360 |
| VASP | r2scan+rvv10 | 600 | Si10O16 | 17.163 | 26 | −242.96274 | −0.002 | 0.0356 |
| VASP | r2scan+rvv10 (spin) | 500 | Si12O26 | 24.976 | 4 | −353.94019 |  | 2.5350 |
| VASP | r2scan+rvv10 (spin) | 600 | Si12O26 | 21.036 | 4 | −354.52091 | 0.016 | 0.0290 |
| VASP | r2scan+rvv10 (spin) | 600 | Si12O26 | 21.031 | 4 | −354.51997 | 0.003 | 0.0058 |
| VASP | r2scan+rvv10 | 500 | Si12O26 | 21.031 | 4 | −350.93954 |  | 1.7632 |
| VASP | r2scan+rvv10 (spin) | 500 | Si12O26 | 21.031 | 4 | −354.55653 |  | 0.0167 |
| VASP | r2scan+rvv10 (spin) | 500 | Si12O26 | 21.031 | 4 | −354.55144 |  | 0.0172 |
| VASP | r2scan+rvv10 (spin) | 500 | Si12O26 | 21.031 | 4 | −354.55261 |  | 0.0166 |
| VASP | r2scan+rvv10 (spin) | 500 | Si12O26 | 21.031 | 4 | −354.55364 |  | 0.0167 |
| VASP | r2scan+rvv10 (spin) | 600 | Si12O26 | 21.031 | 13 | −354.52006 | −0.011 | 0.0059 |
| VASP | r2scan+rvv10 (spin) | 500 | Si12O26 | 24.976 | 7 | −353.94161 |  | 2.5230 |
| VASP | r2scan+rvv10 (spin) | 500 | Si12O26 | 24.976 | 7 | −353.94156 |  | 2.5224 |
| VASP | r2scan+rvv10 (spin) | 500 | Si12O26 | 24.976 | 7 | −353.94225 |  | 2.5099 |
| VASP | r2scan+rvv10 (spin) | 500 | Si12O26 | 24.976 | 7 | −353.94170 |  | 2.5090 |
| VASP | r2scan+rvv10 (spin) | 600 | Si12O26 | 21.106 | 4 | −354.51643 | −0.018 | 0.0109 |
| VASP | r2scan+rvv10 (spin) | 600 | Si12O26 | 20.967 | 4 | −354.51550 | 0.025 | 0.0121 |
| VASP | r2scan+rvv10 (spin) | 500 | Si3O6 | 12.652 | 13 | −88.07432 |  | 0.0494 |
| VASP | r2scan+rvv10 | 600 | Si3O6 | 12.206 | 7 | −88.09408 | −0.076 | 0.0245 |
| VASP | r2scan+rvv10 | 600 | Si3O6 | 12.206 | 27 | −88.09413 | −0.070 | 0.0245 |
| VASP | r2scan+rvv10 (spin) | 500 | Si3O6 | 12.651 | 13 | −88.07486 |  | 0.0478 |
| VASP | r2scan+rvv10 | 600 | Si3O6 | 12.202 | 7 | −88.09402 | −0.085 | 0.0251 |
| VASP | r2scan+rvv10 | 600 | Si3O6 | 12.202 | 27 | −88.09407 | −0.088 | 0.0248 |
| VASP | r2scan+rvv10 (spin) | 500 | Si6O12 | 12.727 | 9 | −176.09849 |  | 0.1143 |
| VASP | r2scan+rvv10 | 600 | Si6O12 | 12.127 | 9 | −176.16786 | 0.059 | 0.0090 |
| VASP | r2scan+rvv10 | 600 | Si6O12 | 12.127 | 35 | −176.16774 | 0.035 | 0.0101 |
| VASP | r2scan+rvv10 (spin) | 500 | Co1Si1F6 | 10.944 | 14 | −63.48881 |  | 0.0603 |
| VASP | r2scan+rvv10 (spin) | 600 | Co1Si1F6 | 10.628 | 10 | −63.51151 | −0.017 | 0.0079 |
| VASP | r2scan+rvv10 | 500 | Co1Si1F6 | 10.628 | 14 | −61.21692 |  | 0.5236 |
| VASP | r2scan+rvv10 (spin) | 500 | Co1Si1F6 | 10.628 | 14 | −63.49914 |  | 0.0105 |
| VASP | r2scan+rvv10 (spin) | 500 | Co2Si2F12 | 10.628 | 20 | −126.99715 |  | 0.0213 |
| VASP | r2scan+rvv10 (spin) | 500 | Co2Si2F12 | 10.628 | 8 | −127.00694 |  | 0.0099 |
| VASP | r2scan+rvv10 (spin) | 600 | Co1Si1F6 | 10.628 | 43 | −63.51179 | 0.029 | 0.0081 |
| VASP | r2scan+rvv10 (spin) | 500 | Mo2O2F6 | 13.380 | 12 | −107.68292 |  | 0.5982 |
| VASP | r2scan+rvv10 (spin) | 600 | Mo2O2F6 | 12.241 | 18 | −107.78186 | −0.111 | 0.0172 |
| VASP | r2scan+rvv10 (spin) | 600 | Mo2O2F6 | 12.220 | 18 | −107.78282 | −0.014 | 0.0025 |
| VASP | r2scan+rvv10 | 500 | Mo2O2F6 | 12.220 | 32 | −107.61733 |  | 0.2181 |
| VASP | r2scan+rvv10 (spin) | 500 | Mo2O2F6 | 12.220 | 32 | −107.78147 |  | 0.0448 |
| VASP | r2scan+rvv10 (spin) | 500 | Mo2O2F6 | 12.220 | 32 | −107.62108 |  | 0.1867 |
| VASP | r2scan+rvv10 (spin) | 500 | Mo4O4F12 | 12.220 | 22 | −215.55636 |  | 0.0537 |
| VASP | r2scan+rvv10 (spin) | 500 | Mo4O4F12 | 12.220 | 22 | −215.23405 |  | 0.1989 |
| VASP | r2scan+rvv10 (spin) | 500 | Mo4O4F12 | 12.220 | 24 | −215.60054 |  | 0.1523 |
| VASP | r2scan+rvv10 (spin) | 500 | Mo4O4F12 | 12.220 | 30 | −215.56093 |  | 0.1288 |
| VASP | r2scan+rvv10 (spin) | 500 | Mo2O2F6 | 12.220 | 39 | −107.79811 |  | 0.0854 |
| VASP | r2scan+rvv10 (spin) | 500 | Mo2O2F6 | 12.220 | 39 | −107.79811 |  | 0.0851 |
| VASP | r2scan+rvv10 (spin) | 600 | Mo4O4F12 | 12.250 | 12 | −215.56857 | 0.020 | 0.0086 |
| VASP | r2scan+rvv10 (spin) | 600 | Mo4O4F12 | 12.250 | 34 | −215.61315 | −0.094 | 0.0671 |
| VASP | r2scan+rvv10 (spin) | 500 | Mo2O2F6 | 13.380 | 24 | −107.68031 |  | 0.5578 |
| VASP | r2scan+rvv10 (spin) | 500 | Mo2O2F6 | 13.380 | 24 | −107.54520 |  | 0.2954 |
| VASP | r2scan+rvv10 (spin) | 500 | Mo4O4F12 | 13.380 | 22 | −214.99430 |  | 0.2899 |
| VASP | r2scan+rvv10 (spin) | 500 | Mo2O2F6 | 13.380 | 32 | −107.66911 |  | 0.5825 |
| VASP | r2scan+rvv10 (spin) | 500 | Mo2O2F4 | 15.241 | 16 | −95.59161 |  | 0.0689 |
| VASP | r2scan+rvv10 (spin) | 600 | Mo2O2F4 | 15.176 | 20 | −95.59929 | 0.033 | 0.0251 |
| VASP | r2scan+rvv10 | 500 | Mo2O2F4 | 15.176 | 30 | −95.53313 |  | 0.0618 |
| VASP | r2scan+rvv10 (spin) | 500 | Mo2O2F4 | 15.176 | 30 | −95.60379 |  | 0.0380 |
| VASP | r2scan+rvv10 (spin) | 500 | Mo2O2F4 | 15.176 | 30 | −95.66115 |  | 0.4059 |
| VASP | r2scan+rvv10 (spin) | 500 | Mo4O4F8 | 15.176 | 22 | −190.83592 |  | 0.8129 |
| VASP | r2scan+rvv10 (spin) | 500 | Mo2O2F4 | 15.176 | 35 | −95.59958 |  | 0.0262 |
| VASP | r2scan+rvv10 (spin) | 500 | Mo4O4F8 | 15.176 | 22 | −191.21641 |  | 0.5408 |
| VASP | r2scan+rvv10 (spin) | 500 | Mo4O4F8 | 15.176 | 18 | −191.31678 |  | 0.4806 |
| VASP | r2scan+rvv10 (spin) | 500 | Mo2O2F4 | 15.176 | 30 | −95.60606 |  | 0.1137 |
| VASP | r2scan+rvv10 (spin) | 500 | Mo4O4F8 | 15.176 | 19 | −191.22682 |  | 0.5720 |
| VASP | r2scan+rvv10 (spin) | 500 | Mo4O4F8 | 15.176 | 24 | −191.72178 |  | 0.6485 |
| VASP | r2scan+rvv10 (spin) | 500 | Mo4O4F8 | 15.176 | 18 | −191.19009 |  | 0.1594 |
| VASP | r2scan+rvv10 (spin) | 600 | Mo4O4F8 | 15.366 | 10 | −191.79313 | 0.006 | 0.0019 |
| VASP | r2scan+rvv10 (spin) | 500 | Mo4O8 | 10.994 | 15 | −178.68753 |  | 0.0828 |
| VASP | r2scan+rvv10 | 600 | Mo4O8 | 10.893 | 26 | −178.70303 | 0.091 | 0.0279 |
| VASP | r2scan+rvv10 (spin) | 500 | Mo4O8 | 10.893 | 33 | −178.68948 |  | 0.0995 |
| VASP | r2scan+rvv10 | 500 | Mo4O8 | 10.893 | 33 | −178.68948 |  | 0.1004 |
| VASP | r2scan+rvv10 (spin) | 500 | Mo4O8 | 10.893 | 33 | −178.68938 |  | 0.0976 |
| VASP | r2scan+rvv10 (spin) | 500 | Mo4O8 | 10.893 | 33 | −178.68948 |  | 0.1019 |
| VASP | r2scan+rvv10 | 600 | Mo4O8 | 10.893 | 108 | −178.70718 | 0.082 | 0.1043 |
| VASP | r2scan+rvv10 (spin) | 500 | Mo8O8F32 | 14.613 | 5 | −475.73957 |  | 0.2587 |
| VASP | r2scan+rvv10 | 600 | Mo8O8F32 | 14.017 | 4 | −475.67414 | −0.061 | 0.0351 |
| VASP | r2scan+rvv10 | 600 | Mo8O8F32 | 14.017 | 17 | −475.67716 | −0.068 | 0.0335 |
| VASP | r2scan+rvv10 (spin) | 500 | Mo2O4F2 | 14.285 | 17 | −100.96429 |  | 0.0296 |
| VASP | r2scan+rvv10 | 600 | Mo2O4F2 | 14.196 | 24 | −100.89804 | −0.011 | 0.0286 |
| VASP | r2scan+rvv10 (spin) | 500 | Mo2O4F2 | 14.196 | 39 | −101.01745 |  | 0.0243 |
| VASP | r2scan+rvv10 | 500 | Mo2O4F2 | 14.196 | 39 | −101.01745 |  | 0.0243 |
| VASP | r2scan+rvv10 (spin) | 500 | Mo4O8F4 | 14.196 | 26 | −201.96565 |  | 0.0249 |
| VASP | r2scan+rvv10 | 500 | Mo2O4F2 | 14.196 | 42 | −100.98074 |  | 0.0996 |
| VASP | r2scan+rvv10 | 600 | Mo2O4F2 | 14.196 | 113 | −100.96441 | 0.056 | 0.0755 |
